# A set of vacancies for S2: Co12PbO19

Its self-consistent runs, the preliminary ones and those for corrections included. Energies and band edges depend on the cutoff and k-points, and different programs and functionals share no zero
| Program | Functional | Cutoff (eV) | Cell | Å³/atom | k-points | Energy (eV) | Pressure (GPa) | Largest force (eV/Å) |
| --- | --- | --- | --- | --- | --- | --- | --- | --- |
| Our DFT code | r2scan+rvv10 (spin) | 500 | Pb1Co12O19 | 9.512 | 7 | −84275.61286 | −0.497 | 0.1315 |
| Our DFT code | r2scan+rvv10 (spin) | 500 | Pb1Co12O19 | 9.505 | 28 | −84275.62087 | −0.002 | 0.0047 |
| Our DFT code | r2scan+rvv10 (spin) | 500 | Pb1Co12O19 | 9.505 | 44 | −84275.62038 | −0.001 | 0.0204 |
| Our DFT code | r2scan+rvv10 (spin) | 500 | Pb2Co36O57 | 9.606 | 7 | −240905.27730 | −1.073 | 0.0152 |
| Our DFT code | r2scan+rvv10 (spin) | 500 | Pb1Co12O19 | 9.505 | 69 | −84275.63298 | 0.013 | 0.0629 |
| Our DFT code | r2scan+rvv10 (spin) | 500 | Pb1Co12O19 | 9.505 | 44 | −84275.62039 |  |  |
| Our DFT code | r2scan+rvv10 (spin) | 500 | Pb1Co12O19 | 9.505 | 13 | −84275.63256 | 0.013 | 0.0629 |
| Our DFT code | r2scan+rvv10 (spin) | 500 | Pb2Co36O57 | 9.606 | 33 | −240905.27710 | −1.073 | 0.0148 |
| Our DFT code | r2scan+rvv10 (spin) | 500 | Pb3Co36O57 | 9.505 | 10 | −252826.97185 | −0.096 | 0.0115 |
| Our DFT code | r2scan+rvv10 (spin) | 500 | Pb3Co36O57 | 9.505 | 64 | −252826.97117 | −0.095 | 0.0113 |
| Our DFT code | r2scan+rvv10 (spin) | 500 | Pb3Co35O57 | 9.606 | 7 | −247692.76729 | −0.956 | 0.0187 |
| Our DFT code | r2scan+rvv10 (spin) | 500 | Pb3Co35O57 | 9.606 | 7 | −247691.68575 |  | 0.6213 |
| Our DFT code | r2scan+rvv10 (spin) | 500 | Pb3Co35O57 | 9.606 | 7 | −247692.26807 | −1.334 | 0.0121 |
| Our DFT code | r2scan+rvv10 (spin) | 500 | Pb3Co35O57 | 9.606 | 7 | −247692.87128 | −0.578 | 0.0089 |
| Our DFT code | r2scan+rvv10 (spin) | 500 | Pb3Co35O57 | 9.606 | 33 | −247692.87108 | −0.578 | 0.0082 |
| Our DFT code | r2scan+rvv10 (spin) | 500 | Pb3Co35O57 | 9.606 | 33 | −247692.76747 | −0.956 | 0.0183 |
| Our DFT code | r2scan+rvv10 (spin) | 500 | Pb3Co36O57 | 9.505 | 7 | −252826.93895 | −0.110 | 0.0155 |
| Our DFT code | r2scan+rvv10 (spin) | 500 | Pb3Co36O57 | 9.505 | 33 | −252826.93879 | −0.110 | 0.0180 |
| Our DFT code | r2scan+rvv10 (spin) | 500 | Pb3Co36O56 | 9.606 | 10 | −252258.23017 |  | 0.2841 |
| Our DFT code | r2scan+rvv10 (spin) | 500 | Pb3Co36O56 | 9.606 | 10 | −252258.05091 | 0.640 | 0.0186 |
| Our DFT code | r2scan+rvv10 (spin) | 500 | Pb3Co36O56 | 9.606 | 10 | −252258.12665 | −0.564 | 0.0106 |
